# The study of a defect for S1: Zn3Ag2As2O9

Its self-consistent runs, the preliminary ones and those for corrections included. Energies and band edges depend on the cutoff and k-points, and different programs and functionals share no zero. A gap that is reported also takes in k-points off these meshes
| Program | Functional | Cutoff (eV) | Cell | Å³/atom | k-points | Energy (eV) | Band edges on its mesh (eV) | Pressure (GPa) | Largest force (eV/Å) |
| --- | --- | --- | --- | --- | --- | --- | --- | --- | --- |
| Our DFT code | r2scan+rvv10 | 500 | Ag2Zn3As2O9 | 12.565 | 26 | −40016.07529 | 7.8529 9.1624 | −0.477 | 0.0704 |
| Our DFT code | r2scan+rvv10 | 500 | Ag2Zn3As2O9 | 12.529 | 26 | −40016.07672 | 7.8849 9.2170 | 0.007 | 0.0118 |
| Our DFT code | r2scan+rvv10 | 500 | Ag2Zn3As2O9 | 12.529 | 123 | −40016.07728 | 7.8927 9.2170 | 0.008 | 0.0116 |
| Our DFT code | r2scan (the frozen core as stored) | 500 | Ag2Zn3As2O9 | 12.529 | 26 | −40027.95004 | 7.8970 9.2791 | 1.328 | 0.0686 |
| Our DFT code | r2scan (the frozen core as stored) | 500 | Ag2Zn3As2O9 | 12.529 | 123 | −40027.95056 | 7.9050 9.2791 | 1.329 | 0.0684 |
| Our DFT code | r2scan (the frozen core as stored) | 500 | Ag2Zn3As2O9 | 12.529 | 123 | −40027.95056 | 7.9050 9.2791 |  |  |
| Our DFT code | hse06 (the frozen core as stored) | 500 | Ag2Zn3As2O9 | 12.529 | 51 | −39959.73554 | 7.0358 9.6452 |  |  |
| Our DFT code | r2scan (the frozen core as stored) | 500 | Ag2Zn3As2O9 | 12.529 | 51 | −40027.95053 | 7.9087 9.2791 | 1.329 | 0.0685 |
| VASP | r2scan | 420 | Ag2Zn3As2O9 | 12.529 | 51 | −172.71157 |  | 0.366 | 0.3017 |
| VASP | r2scan+rvv10 | 420 | Ag2Zn3As2O9 | 12.529 | 51 | −169.08613 |  | −0.870 | 0.3647 |
| Our DFT code | r2scan | 500 | Ag2Zn3As2O9 | 12.529 | 26 | −40027.93744 | 7.9003 9.2817 | 1.379 | 0.0588 |
| Our DFT code | r2scan | 500 | Ag2Zn3As2O9 | 12.529 | 123 | −40027.93797 | 7.9083 9.2816 | 1.380 | 0.0587 |
| Our DFT code | r2scan | 500 | Ag2Zn3As2O9 | 12.529 | 26 | −40027.93744 | 7.9003 9.2817 |  |  |
| Our DFT code | r2scan | 500 | Ag2Zn3As2O9 | 12.529 | 62 | −40027.93794 | 7.9119 9.2816 |  |  |
| VASP | r2scan+rvv10 | 420 | Ag1 | 17.278 | 104 | −21.03347 |  | −1.804 | 0.0000 |
| VASP | r2scan+rvv10 | 420 | As2 | 28.398 | 133 | −29.14226 |  | −0.436 | 0.1242 |
| VASP | r2scan+rvv10 | 420 | Zn2 | 14.347 | 150 | −17.13515 |  | −1.587 | 0.0000 |
| Our DFT code | r2scan+rvv10 (spin) | 500 | Ag6As2O8 | 14.515 | 8 | −59877.23218 | 9.5533 9.6746 | −1.898 | 0.0062 |
| Our DFT code | r2scan+rvv10 | 500 | Ag6As2O8 | 14.198 | 8 | −59877.26253 | 9.9725 10.0735 | 0.049 | 0.0112 |
| Our DFT code | r2scan+rvv10 | 500 | Ag6As2O8 | 14.198 | 19 | −59877.26353 | 10.0560 10.0736 | 0.048 | 0.0103 |
| Our DFT code | r2scan+rvv10 (spin) | 420 | Ag6As2O8 | 14.198 | 10 | −59877.19952 | 10.0243 10.0734 | 0.056 | 0.0141 |
| Our DFT code | r2scan+rvv10 | 420 | Ag6As2O8 | 14.198 | 10 | −59877.19952 | 10.0242 10.0735 | 0.052 | 0.0136 |
| Our DFT code | r2scan+rvv10 (spin) | 420 | Ag6As2O8 | 14.198 | 23 | −59877.19952 | 10.0242 10.0735 | 0.052 | 0.0138 |
| Our DFT code | r2scan+rvv10 (spin) | 420 | Ag12As4O16 | 14.198 | 14 | −119754.40049 | 10.0560 10.0735 | 0.055 | 0.0142 |
| Our DFT code | r2scan+rvv10 | 420 | Ag6As2O8 | 14.198 | 14 | −59877.20024 | 10.0560 10.0735 | 0.051 | 0.0137 |
| Our DFT code | r2scan+rvv10 | 500 | Ag6As2O8 | 14.198 | 28 | −59877.26369 | 10.0563 10.0737 | 0.046 | 0.0092 |
| Our DFT code | r2scan+rvv10 (spin) | 500 | Zn14As4O24 | 10.657 | 8 | −79640.60288 | 8.8023 10.1511 | −1.476 | 0.1152 |
| Our DFT code | r2scan+rvv10 | 500 | Zn14As4O24 | 10.573 | 6 | −79640.62470 | 8.9595 10.3223 | −0.023 | 0.0276 |
| Our DFT code | r2scan+rvv10 | 500 | Zn14As4O24 | 10.573 | 24 | −79640.62704 | 8.9592 10.3222 | −0.019 | 0.0275 |
| Our DFT code | r2scan+rvv10 (spin) | 500 | Zn12As8O32 | 12.396 | 8 | −96983.20724 | 5.4287 8.1478 | −2.030 | 0.1390 |
| Our DFT code | r2scan+rvv10 | 500 | Zn12As8O32 | 12.121 | 6 | −96983.34261 | 5.7460 8.5353 | −0.020 | 0.0373 |
| Our DFT code | r2scan+rvv10 | 500 | Zn12As8O32 | 12.121 | 25 | −96983.34336 | 5.7597 8.5353 | −0.019 | 0.0371 |
| Our DFT code | r2scan+rvv10 (spin) | 500 | As2Ag6O8 | 14.732 | 18 | −59877.33686 | 9.4311 9.8182 | −1.884 | 0.0991 |
| Our DFT code | r2scan+rvv10 | 500 | As2Ag6O8 | 14.359 | 18 | −59877.38130 | 9.8921 10.2767 | 0.066 | 0.0362 |
| Our DFT code | r2scan+rvv10 | 500 | As2Ag6O8 | 14.359 | 60 | −59877.38139 | 9.9520 10.2766 | 0.066 | 0.0361 |
| Our DFT code | r2scan+rvv10 | 500 | As2Ag6O8 | 14.359 | 57 | −59877.38138 | 9.9369 10.2766 | 0.066 | 0.0361 |

Its other runs
| Program | Run | Functional | Cutoff or basis | Atoms | k-mesh | Charge | Energy (eV) | Levels round the gap (eV) |
| --- | --- | --- | --- | --- | --- | --- | --- | --- |
| VASP | supercell | pbesol | 300 eV | 80 | one point |  | −427.16801 | 3.063 3.070 4.432 5.490 |
| VASP | supercell | pbesol | 300 eV | 80 | one point | -1 | −421.96183 | 3.342 3.403 4.555 5.609 |
| VASP | supercell | pbesol | 300 eV | 80 | one point | -1 | −421.84422 | 3.386 3.696 4.595 5.587 |
| VASP | supercell | pbesol | 300 eV | 80 | one point | -1 | −422.01575 | 3.308 3.561 4.591 5.619 |
| VASP | supercell | pbesol | 300 eV | 80 | one point | +1 | −428.63492 | 3.183 3.212 3.251 4.569 |
| VASP | supercell | pbesol | 300 eV | 80 | one point | +1 | −428.63411 | 3.179 3.213 3.258 4.566 |
| VASP | supercell | pbesol | 300 eV | 80 | one point | +1 | −426.91361 | 3.321 3.343 3.496 4.770 |
| VASP | supercell | pbesol | 300 eV | 80 | one point | -3 | −412.87777 | 3.589 4.532 5.563 5.690 |
| VASP | supercell | pbesol | 300 eV | 80 | one point | -3 | −412.88060 | 3.603 4.536 5.568 5.692 |
| VASP | supercell | pbesol | 300 eV | 80 | one point | -3 | −412.88146 | 3.629 4.543 5.577 5.690 |
| VASP | supercell | pbesol | 300 eV | 80 | one point | -3 | −412.87951 | 3.616 4.538 5.572 5.691 |
| VASP | supercell | pbesol | 300 eV | 80 | one point | -3 | −412.87973 | 3.604 4.536 5.567 5.692 |
| VASP | supercell | pbesol | 300 eV | 80 | one point | -2 | −417.44649 | 3.576 4.553 5.584 5.699; 3.317 3.599 4.588 5.615 |
| VASP | supercell | pbesol | 300 eV | 80 | one point | -2 | −417.44753 | 3.577 4.551 5.584 5.699; 3.310 3.600 4.586 5.615 |
| VASP | supercell | pbesol | 300 eV | 80 | one point |  | −425.49952 | 3.192 3.289 4.568 5.614; 3.200 3.312 3.390 4.582 |
| VASP | supercell | pbesol | 300 eV | 80 | one point |  | −425.49946 | 3.183 3.294 4.567 5.620; 3.187 3.302 3.411 4.580 |
| VASP | supercell | pbesol | 300 eV | 80 | one point |  | −425.49957 | 3.195 3.295 4.568 5.614; 3.202 3.313 3.391 4.582 |
| VASP | supercell | r2scan+rvv10 | 420 eV | 80 | one point |  | −845.50075 | 2.439 2.441 4.497 5.582 |
| VASP | supercell | r2scan+rvv10 | 420 eV | 80 | one point | -1 | −851.21542 | 2.790 3.141 4.643 5.698 |
| VASP | supercell | r2scan+rvv10 | 420 eV | 80 | one point | +1 | −856.78661 | 2.597 2.632 2.671 4.635 |
| VASP | supercell | r2scan+rvv10 | 420 eV | 80 | one point |  | −854.32451 | 2.613 2.742 4.624 5.696; 2.616 2.747 3.017 4.643 |
| VASP | supercell distorted for a carrier | pbesol | 300 eV | 80 | one point | -1 | −421.64955 | 3.507 4.268 4.573 5.619 |
| VASP | supercell distorted for a carrier | pbesol | 300 eV | 80 | one point | -1 | −421.59223 | 3.594 4.339 4.569 5.616 |
| VASP | supercell distorted for a carrier | pbesol | 300 eV | 80 | one point | -1 | −421.61874 | 3.581 4.311 4.570 5.616 |
| VASP | supercell distorted for a carrier | pbesol | 300 eV | 80 | one point | -1 | −421.59360 | 3.596 4.335 4.571 5.617 |
| VASP | supercell distorted for a carrier | pbesol | 300 eV | 80 | one point | -1 | −421.59226 | 3.619 4.339 4.568 5.615 |
| VASP | supercell distorted for a carrier | r2scan+rvv10 | 420 eV | 80 | one point | -1 | −850.71999 | 3.276 4.131 4.621 5.690 |
| VASP | supercell | pbesol | 300 eV | 80 | one point | -1 | −422.01509 | 3.307 3.580 4.590 5.622 |
| VASP | supercell | pbesol | 300 eV | 80 | one point |  | −427.16666 | 3.053 3.074 4.431 5.487 |
